# Excerpts of the DFT runs: Ta5Sb4As5Se8N18

Calculated with VASP (r²SCAN+rVV10).

The nominal charges in Ta5Sb4As5Se8N18 are Ta +5, Sb +5, As +5, Se -2 and N -3.

VASP, the last line of OSZICAR for every state that had DFT:
polymorph F1, state F1-1, 40 atoms: 1 F= -.71574935E+03 E0= -.71574023E+03  d E =-.182483E-01
    E0 / atoms = -715.74023 / 40 = -17.89351 eV
polymorph S2, state S2, 40 atoms: 1 F= -.71561717E+03 E0= -.71560868E+03  d E =-.169742E-01
    E0 / atoms = -715.60868 / 40 = -17.89022 eV
polymorph S3, state S3, 40 atoms: 1 F= -.71560467E+03 E0= -.71559739E+03  d E =-.145543E-01
    E0 / atoms = -715.59739 / 40 = -17.88993 eV
polymorph F2, state F2-1, 40 atoms: 1 F= -.71559074E+03 E0= -.71558529E+03  d E =-.108949E-01
    E0 / atoms = -715.58529 / 40 = -17.88963 eV
polymorph F3, state F3-1, 40 atoms: 1 F= -.71555304E+03 E0= -.71554505E+03  d E =-.159900E-01
    E0 / atoms = -715.54505 / 40 = -17.88863 eV
polymorph S8, state S8, 40 atoms: 1 F= -.71551269E+03 E0= -.71550468E+03  d E =-.160320E-01
    E0 / atoms = -715.50468 / 40 = -17.88762 eV
polymorph S7, state S7, 40 atoms: 1 F= -.71549529E+03 E0= -.71548781E+03  d E =-.149425E-01
    E0 / atoms = -715.48781 / 40 = -17.88720 eV
polymorph S6, state S6, 40 atoms: 1 F= -.71547512E+03 E0= -.71546211E+03  d E =-.260159E-01
    E0 / atoms = -715.46211 / 40 = -17.88655 eV
polymorph S11, state S11, 40 atoms: 1 F= -.71543013E+03 E0= -.71541722E+03  d E =-.258161E-01
    E0 / atoms = -715.41722 / 40 = -17.88543 eV
polymorph S12, state S12, 40 atoms: 1 F= -.71540918E+03 E0= -.71539811E+03  d E =-.221518E-01
    E0 / atoms = -715.39811 / 40 = -17.88495 eV
polymorph S32, state S32, 40 atoms: 1 F= -.71526470E+03 E0= -.71526470E+03  d E =-.148696E-20
    E0 / atoms = -715.26470 / 40 = -17.88162 eV
polymorph S41, state S41, 40 atoms: 1 F= -.71522338E+03 E0= -.71522335E+03  d E =-.523636E-04
    E0 / atoms = -715.22335 / 40 = -17.88058 eV
polymorph F1, state F1-SQS, 40 atoms: 1 F= -.70507271E+03 E0= -.70503869E+03  d E =-.680217E-01
    E0 / atoms = -705.03869 / 40 = -17.62597 eV
The same for the competing phases that are in no reaction up to 1200 K:
NTa, 2 atoms: 1 F= -.62531467E+02 E0= -.62531370E+02  d E =-.194393E-03
    E0 / atoms = -62.53137 / 2 = -31.26569 eV
SbSe (a lone molecule), 2 atoms: 1 F= -.37266059E+02 E0= -.37257596E+02  d E =-.169257E-01  mag=     1.0000
    E0 / atoms = -37.25760 / 2 = -18.62880 eV
As2 (a lone molecule), 2 atoms: 1 F= -.26356301E+02 E0= -.26356301E+02  d E =-.215793E-32
    E0 / atoms = -26.35630 / 2 = -13.17815 eV

VASP's OSZICAR for state F1-1:
       N       E                     dE             d eps       ncg     rms          rms(c)
DAV:   1    -0.716070430452E+03   -0.71607E+03   -0.12693E+01 24688   0.195E+01    0.784E+01
DAV:   2    -0.715753483819E+03    0.31695E+00   -0.12292E+00 26072   0.102E+01    0.534E+01
DAV:   3    -0.715870427799E+03   -0.11694E+00   -0.97978E-01 25832   0.542E+00    0.651E+00
DAV:   4    -0.715745607682E+03    0.12482E+00   -0.26977E-01 25984   0.419E+00    0.865E-01
DAV:   5    -0.715749586363E+03   -0.39787E-02   -0.77536E-02 26168   0.142E+00    0.830E-01
DAV:   6    -0.715751879442E+03   -0.22931E-02   -0.22688E-02 25448   0.113E+00    0.452E-01
DAV:   7    -0.715749398171E+03    0.24813E-02   -0.10046E-02 25072   0.893E-01    0.264E-01
DAV:   8    -0.715749257231E+03    0.14094E-03   -0.29603E-03 25424   0.463E-01    0.141E-01
DAV:   9    -0.715749343406E+03   -0.86175E-04   -0.16963E-03 25400   0.159E-01    0.949E-02
DAV:  10    -0.715749366820E+03   -0.23414E-04   -0.34941E-04 21648   0.106E-01    0.293E-02
DAV:  11    -0.715749344803E+03    0.22016E-04   -0.89922E-05 14312   0.911E-02    0.147E-02
DAV:  12    -0.715749350282E+03   -0.54787E-05   -0.57285E-05 14752   0.535E-02
   1 F= -.71574935E+03 E0= -.71574023E+03  d E =-.182483E-01

VASP's OUTCAR for state F1-1, positions and forces, with the atoms in the order N N N N N N N N N N N N N N N N N N As As As As As Se Se Se Se Se Se Se Se Sb Sb Sb Sb Ta Ta Ta Ta Ta:
 POSITION                                       TOTAL-FORCE (eV/Angst)
 -----------------------------------------------------------------------------------
      1.21869     -0.83437      7.65616         0.002613      0.003346     -0.018504
      1.44102      6.47049     13.13156        -0.001269      0.000933      0.003038
      0.42612      4.65967     10.18046        -0.006459      0.001696      0.009721
      1.30007      1.42230     17.08406        -0.001586     -0.154926     -0.094857
      0.90764      2.73535      7.14034        -0.000454     -0.000343      0.009045
     -1.00865     10.08734      6.82873        -0.007465     -0.004789      0.017099
      1.30151      4.92982     16.74041        -0.000893     -0.100571     -0.084855
     -0.25299      0.69067     10.13340         0.001661     -0.002426     -0.006083
     -0.48059      3.13127     16.94403         0.005351     -0.060599     -0.071333
     -0.77148      1.47462      9.56705        -0.002384      0.000878      0.002737
      0.11281      9.29174     10.55291         0.009407     -0.004063      0.007050
     -1.01118      6.82302      7.67843         0.011748     -0.006498      0.010509
     -1.43639      7.04562      8.66536        -0.011024      0.005737     -0.002735
     -0.23262      9.61113     11.54457        -0.010400      0.004860     -0.007741
      0.95659      3.83233      7.15042         0.002068      0.001156     -0.003017
      0.96122      3.89662     10.76014         0.005363     -0.002294     -0.010198
     -1.64428      6.77217     12.19112         0.001901     -0.000880     -0.001362
     -0.48203     -0.56816     17.32222         0.001504      0.024962     -0.159902
      0.91420     10.87686      0.10579         0.000125     -0.025788      0.004150
      0.90674      0.84232      1.03051         0.000835      0.009507      0.000628
      0.89966      7.00304      4.41954         0.001207      0.009661      0.009758
      1.30002     -2.04278     19.32814        -0.005884     -0.060034     -0.029663
     -0.88097      5.33806      4.26502        -0.000605     -0.025086     -0.080931
     -0.48112      3.51891     13.95014        -0.001675     -0.046052     -0.057701
      2.69121      1.32416      4.35725         0.000178      0.005342     -0.022996
     -0.48424      3.44004     19.79950         0.002122     -0.059008     -0.114231
     -2.25599      9.54061     14.77886        -0.004689     -0.005337     -0.071296
     -2.25633      6.67650     19.10881        -0.008710     -0.030959     -0.020270
      1.30040      0.31675     19.92533         0.000444      0.058437     -0.057861
     -0.47590      7.28211     16.23631        -0.003012     -0.009324      0.044873
      0.90153      8.11921      2.26169         0.002993      0.010866     -0.010984
      0.90985     -0.29602      3.46457        -0.001912     -0.008639      0.035523
     -0.48133      0.79958     13.95023        -0.000950      0.059548     -0.266292
     -0.88101      7.02032      0.44300        -0.000341     -0.029794      0.138985
      2.68184      4.43927      1.76981         0.002531      0.078050      0.031346
     -2.25741      8.84662     17.37837         0.015878      0.005171     -0.127944
     -0.47964      5.12455     17.66150         0.000897      0.043864      0.100385
      1.30063      3.14325     15.94704        -0.001913      0.161554      0.200151
     -0.48099      1.30863     18.05554        -0.000495      0.243913      0.209155
      1.29889     -0.38623     16.06693         0.003292     -0.092068      0.486602
 -----------------------------------------------------------------------------------
    total drift:                                0.000513      0.014633      0.008575
